# A search for spin spirals for F2-1: Fe5Ni4O2F14

Its self-consistent runs. A gap that is reported also takes in k-points off these meshes
| Program | Functional | Cutoff (eV) | Cell | Å³/atom | k-points | Energy (eV) | Band edges on its mesh (eV) | Pressure (GPa) | Largest force (eV/Å) |
| --- | --- | --- | --- | --- | --- | --- | --- | --- | --- |
| Our DFT code | r2scan+rvv10 (spin) | 500 | Ni4Fe5O2F14 | 11.454 | 141 | −58277.21756 | 9.2699 9.8791 | −1.087 | 0.4014 |
| Our DFT code | r2scan+rvv10 (spin) | 500 | Ni4Fe5O2F14 | 11.454 | 141 | −58276.95975 | 9.2339 9.8576 | −0.592 | 0.3299 |
| Our DFT code | r2scan+rvv10 (spin) | 500 | Ni4Fe5O2F14 | 11.454 | 141 | −58276.97005 | 9.0766 9.9438 | −0.620 | 0.1725 |
| Our DFT code | r2scan+rvv10 (spin) | 500 | Ni4Fe5O2F14 | 11.454 | 141 | −58276.89579 | 9.0794 9.8603 | −0.514 | 0.2374 |
| Our DFT code | r2scan+rvv10 (spin) | 500 | Ni4Fe5O2F14 | 11.454 | 141 | −58277.10725 | 9.2650 9.8693 | −0.865 | 0.4058 |
| Our DFT code | r2scan+rvv10 (spin) | 500 | Ni4Fe5O2F14 | 11.454 | 141 | −58277.01043 | 9.2320 9.8775 | −0.720 | 0.3314 |
| Our DFT code | r2scan+rvv10 (spin) | 500 | Ni4Fe5O2F14 | 11.454 | 141 | −58276.95944 | 9.2400 9.8749 | −0.594 | 0.3228 |
| Our DFT code | r2scan+rvv10 (spin) | 500 | Ni4Fe5O2F14 | 11.454 | 141 | −58276.95191 | 9.2268 9.8879 | −0.553 | 0.2842 |
| Our DFT code | r2scan+rvv10 (spin) | 500 | Ni4Fe5O2F14 | 11.454 | 141 | −58276.94438 | 9.2440 9.8666 | −0.536 | 0.1206 |
| Our DFT code | r2scan+rvv10 (spin) | 500 | Ni4Fe5O2F14 | 11.454 | 141 | −58276.98692 | 9.0661 9.9052 | −0.653 | 0.3151 |
| Our DFT code | r2scan+rvv10 (spin) | 500 | Ni4Fe5O2F14 | 11.454 | 141 | −58276.98897 | 9.2468 9.8634 | −0.646 | 0.1224 |
| Our DFT code | r2scan+rvv10 (spin) | 500 | Ni4Fe5O2F14 | 11.454 | 141 | −58276.84157 | 9.1966 9.8423 | −0.341 | 0.0737 |
| Our DFT code | r2scan+rvv10 (spin) | 500 | Ni4Fe5O2F14 | 11.454 | 141 | −58276.78420 | 9.1978 9.8479 | −0.194 | 0.0302 |
